# A search for the first reaction for S1: Na5SbO

Its self-consistent runs, the preliminary ones and those for corrections included. Energies and band edges depend on the cutoff and k-points, and different programs and functionals share no zero
| Program | Functional | Cutoff (eV) | Cell | Å³/atom | k-points | Energy (eV) | Pressure (GPa) | Largest force (eV/Å) |
| --- | --- | --- | --- | --- | --- | --- | --- | --- |
| VASP | r2scan+rvv10 (spin) | 500 | Na2O1 | 13.767 | 10 | −16.54426 |  | 0.0000 |
| VASP | r2scan+rvv10 | 600 | Na2O1 | 13.576 | 8 | −16.54384 | −0.017 | 0.0000 |
| VASP | r2scan+rvv10 | 600 | Na2O1 | 13.576 | 29 | −16.54560 | 0.182 | 0.0000 |
| VASP | r2scan+rvv10 (spin) | 500 | Na6Sb2 | 29.037 | 8 | −74.83797 |  | 0.0082 |
| VASP | r2scan+rvv10 | 600 | Na6Sb2 | 28.621 | 8 | −74.84771 | −0.001 | 0.0019 |
| VASP | r2scan+rvv10 | 600 | Na6Sb2 | 28.621 | 21 | −74.87872 | 0.055 | 0.0013 |
| VASP | r2scan+rvv10 (spin) | 500 | O8 | 12.975 | 12 | −45.84282 |  | 0.6843 |
| VASP | r2scan+rvv10 (spin) | 600 | O8 | 16.454 | 12 | −46.56325 | 0.070 | 0.0352 |
| VASP | r2scan+rvv10 (spin) | 600 | O8 | 16.393 | 9 | −46.56359 | 0.007 | 0.0042 |
| VASP | r2scan+rvv10 | 500 | O8 | 16.393 | 9 | −40.87265 |  | 0.2181 |
| VASP | r2scan+rvv10 (spin) | 500 | O8 | 16.393 | 9 | −46.54343 |  | 0.1065 |
| VASP | r2scan+rvv10 (spin) | 500 | O8 | 16.393 | 9 | −46.54144 |  | 0.0978 |
| VASP | r2scan+rvv10 (spin) | 500 | O16 | 16.393 | 9 | −93.06973 |  | 0.0946 |
| VASP | r2scan+rvv10 (spin) | 500 | O16 | 16.393 | 10 | −93.08538 |  | 0.0902 |
| VASP | r2scan+rvv10 (spin) | 600 | O8 | 16.393 | 26 | −46.56325 | −0.108 | 0.0045 |
| VASP | r2scan+rvv10 (spin) | 500 | O8 | 12.975 | 24 | −45.84319 |  | 0.6848 |
| VASP | r2scan+rvv10 (spin) | 500 | O8 | 12.975 | 24 | −46.15198 |  | 0.6853 |
| VASP | r2scan+rvv10 (spin) | 500 | O16 | 12.975 | 22 | −92.15458 |  | 0.7489 |
| VASP | r2scan+rvv10 (spin) | 500 | Ti12O22 | 11.303 | 9 | −418.85094 |  | 0.6319 |
| VASP | r2scan+rvv10 (spin) | 600 | Ti12O22 | 11.242 | 9 | −419.09892 | 0.020 | 0.0287 |
| VASP | r2scan+rvv10 | 500 | Ti12O22 | 11.242 | 14 | −418.87469 |  | 0.2485 |
| VASP | r2scan+rvv10 (spin) | 500 | Ti12O22 | 11.242 | 14 | −418.98001 |  | 0.0718 |
| VASP | r2scan+rvv10 (spin) | 500 | Ti12O22 | 11.242 | 14 | −418.98088 |  | 0.0982 |
| VASP | r2scan+rvv10 (spin) | 500 | Ti12O22 | 11.242 | 14 | −418.98051 |  | 0.0734 |
| VASP | r2scan+rvv10 (spin) | 500 | Ti12O22 | 11.242 | 14 | −418.98077 |  | 0.0829 |
| VASP | r2scan+rvv10 (spin) | 500 | Ti12O22 | 11.242 | 14 | −418.98000 |  | 0.0709 |
| VASP | r2scan+rvv10 (spin) | 500 | Ti12O22 | 11.242 | 14 | −418.98000 |  | 0.0698 |
| VASP | r2scan+rvv10 (spin) | 500 | Ti12O22 | 11.242 | 14 | −418.98002 |  | 0.0705 |
| VASP | r2scan+rvv10 (spin) | 600 | Ti12O22 | 11.242 | 48 | −419.09692 | 0.033 | 0.0788 |
| VASP | r2scan+rvv10 (spin) | 500 | Ti4O8 | 10.222 | 16 | −146.40333 |  | 0.0331 |
| VASP | r2scan+rvv10 | 600 | Ti4O8 | 10.145 | 12 | −146.45188 | 0.024 | 0.0082 |
| VASP | r2scan+rvv10 | 600 | Ti4O8 | 10.145 | 39 | −146.45347 | 0.033 | 0.0082 |
| VASP | r2scan+rvv10 (spin) | 500 | Ti8O16 | 10.725 | 8 | −292.72989 |  | 0.1148 |
| VASP | r2scan+rvv10 | 600 | Ti8O16 | 10.644 | 8 | −292.81670 | 0.090 | 0.0225 |
| VASP | r2scan+rvv10 | 600 | Ti8O16 | 10.644 | 24 | −292.81963 | 0.086 | 0.0213 |
| VASP | r2scan+rvv10 (spin) | 500 | Ti2O4 | 10.403 | 15 | −73.14892 |  | 0.0108 |
| VASP | r2scan+rvv10 | 600 | Ti2O4 | 10.331 | 12 | −73.17050 | 0.100 | 0.0048 |
| VASP | r2scan+rvv10 | 600 | Ti2O4 | 10.331 | 42 | −73.17343 | 0.074 | 0.0068 |
| VASP | r2scan+rvv10 (spin) | 500 | Na8Ti2O8 | 13.901 | 14 | −144.54817 |  | 0.0628 |
| VASP | r2scan+rvv10 | 600 | Na8Ti2O8 | 13.656 | 10 | −144.59762 | 0.001 | 0.0036 |
| VASP | r2scan+rvv10 | 600 | Na8Ti2O8 | 13.656 | 46 | −144.59752 | 0.132 | 0.0095 |
